# A search under pressure: Ce2CuSi3S9F

DFT here is VASP in r²SCAN+rVV10.

S41 at 2.5 GPa, as DFT relaxed it:
P1; a 5.586, b 5.684, c 11.595, α 99.0, β 93.2, γ 115.5
Ce 0.121 0.447 0.635
Ce 0.211 0.606 0.067
Si 0.445 0.063 0.850
Si 0.358 0.042 0.447
Si 0.850 0.036 0.273
Cu 0.912 0.782 0.859
S 0.759 0.719 0.135
S 0.596 0.399 0.559
S 0.134 0.412 0.275
S 0.142 0.972 0.708
S 0.842 0.355 0.846
S 0.940 0.942 0.441
S 0.470 0.056 0.276
S 0.268 0.107 0.002
S 0.485 0.707 0.846
F 0.382 0.804 0.501
Ce has 8 S/F at 2.71–3.09 Å; Cu has 4 S at 2.23–2.38 Å; Si has 4 S/F at 1.63–2.19 Å.

VASP's OSZICAR for S41 at 2.5 GPa, and the stress from its OUTCAR, to which the script adds a correction for the finite basis (the Pulay stress):
       N       E                     dE             d eps       ncg     rms          rms(c)
DAV:   1    -0.193636305394E+03   -0.19364E+03   -0.41577E-05 11030   0.334E-02    0.967E-03
DAV:   2    -0.193636305449E+03   -0.55671E-07   -0.19273E-06  7400   0.102E-02    0.820E-03
DAV:   3    -0.193636305521E+03   -0.71958E-07   -0.80628E-07  6340   0.131E-02    0.579E-03
DAV:   4    -0.193636305857E+03   -0.33579E-06   -0.85753E-07  5760   0.734E-03    0.566E-03
DAV:   5    -0.193636305939E+03   -0.81786E-07   -0.62426E-07  5750   0.781E-03
   1 F= -.19363631E+03 E0= -.19363631E+03  d E =-.182252E-18  mag=     2.0000
  in kB      23.25980    23.25641    23.21082    -0.00486    -0.00206    -0.02261
  external pressure =       23.24 kB  Pullay stress =        0.00 kB

P1 at 2.5 GPa, as DFT relaxed it:
P1; a 5.960, b 9.831, c 11.722, α 81.1, β 77.7, γ 87.4
Ce 0.487 0.769 0.979
Ce 0.406 0.349 0.302
Ce 0.003 0.266 0.988
Ce 0.943 0.826 0.325
Si 0.508 0.396 0.805
Si 0.400 0.022 0.179
Si 0.295 0.902 0.510
Si 0.997 0.897 0.798
Si 0.909 0.506 0.206
Si 0.753 0.406 0.508
Cu 0.261 0.219 0.622
Cu 0.790 0.710 0.617
S 0.073 0.022 0.629
S 0.227 0.054 0.359
S 0.139 0.980 0.093
S 0.787 0.013 0.909
S 0.525 0.214 0.097
S 0.357 0.211 0.801
S 0.587 0.840 0.197
S 0.634 0.899 0.524
S 0.610 0.224 0.495
S 0.561 0.525 0.638
S 0.674 0.563 0.363
S 0.728 0.524 0.073
S 0.304 0.508 0.924
S 0.200 0.619 0.200
S 0.858 0.707 0.800
S 0.974 0.295 0.236
S 0.097 0.395 0.515
S 0.161 0.712 0.506
F 0.250 0.865 0.836
F 0.763 0.364 0.837
Ce has 7 to 9 S/F at 2.47–3.35 Å; Cu has 4 S at 2.26–2.31 Å; Si has 4 S/F at 1.65–2.22 Å.

VASP's OSZICAR for P1 at 2.5 GPa, and the stress from its OUTCAR, to which the script adds a correction for the finite basis (the Pulay stress):
       N       E                     dE             d eps       ncg     rms          rms(c)
DAV:   1    -0.387469905085E+03   -0.38747E+03   -0.89067E-05  9810   0.271E-02    0.151E-02
DAV:   2    -0.387469904780E+03    0.30557E-06   -0.50558E-06  7725   0.128E-02    0.121E-02
DAV:   3    -0.387469903934E+03    0.84614E-06   -0.22124E-06  6640   0.188E-02    0.661E-03
DAV:   4    -0.387469904337E+03   -0.40293E-06   -0.43256E-06  6070   0.110E-02    0.629E-03
DAV:   5    -0.387469904545E+03   -0.20814E-06   -0.24453E-06  5400   0.144E-02
   1 F= -.38746990E+03 E0= -.38746990E+03  d E =-.462549E-22  mag=     4.0000
  in kB      23.73458    23.72999    23.26141     0.29796     0.16171     0.11139
  external pressure =       23.58 kB  Pullay stress =        0.00 kB

Ce3CuSiS7 at 2.5 GPa, as DFT relaxed it:
P63; a 10.092, b 10.092, c 5.717, α 90.0, β 90.0, γ 120.0
Ce 6c 0.359 0.231 0.253
Si 2b 0.667 0.333 0.836
Cu 2a 0.000 0.000 0.224
S 6c 0.089 0.251 0.237
S 6c 0.415 0.526 0.474
S 2b 0.333 0.667 0.970
Ce has 8 S at 2.82–3.10 Å; Cu has 3 S at 2.23 Å; Si has 4 S at 2.09–2.12 Å.

VASP's OSZICAR for Ce3CuSiS7 at 2.5 GPa, and the stress from its OUTCAR, to which the script adds a correction for the finite basis (the Pulay stress):
DAV:   1     0.189124330527E+04    0.18912E+04   -0.81227E+04  4896   0.165E+03
DAV:   2     0.902200865182E+02   -0.18010E+04   -0.16137E+04  5576   0.412E+02
DAV:   3    -0.350549530171E+03   -0.44077E+03   -0.39553E+03  5520   0.197E+02
DAV:   4    -0.420805129998E+03   -0.70256E+02   -0.66276E+02  8040   0.777E+01
DAV:   5    -0.425023920126E+03   -0.42188E+01   -0.40234E+01  7464   0.198E+01
DAV:   6    -0.425420099217E+03   -0.39618E+00   -0.38678E+00  9520   0.494E+00    0.721E+01
DAV:   7    -0.375329186274E+03    0.50091E+02   -0.11988E+02  8000   0.487E+01    0.515E+01
DAV:   8    -0.373537310409E+03    0.17919E+01   -0.18423E+01  8344   0.311E+01    0.403E+01
DAV:   9    -0.378087242505E+03   -0.45499E+01   -0.29450E+01  8952   0.449E+01    0.278E+01
DAV:  10    -0.375110893890E+03    0.29763E+01   -0.16903E+01  8656   0.325E+01    0.204E+01
DAV:  11    -0.375850457033E+03   -0.73956E+00   -0.49928E+00  7976   0.128E+01    0.952E+00
DAV:  12    -0.375582224679E+03    0.26823E+00   -0.16876E+00  8040   0.156E+01    0.546E+00
DAV:  13    -0.375634591035E+03   -0.52366E-01   -0.73500E-01  7544   0.245E+00    0.559E+00
DAV:  14    -0.375703922898E+03   -0.69332E-01   -0.72824E-02  7536   0.223E+00    0.413E+00
DAV:  15    -0.375689049439E+03    0.14873E-01   -0.61389E-02  8168   0.269E+00    0.359E+00
DAV:  16    -0.375660744665E+03    0.28305E-01   -0.12337E-01  8592   0.213E+00    0.294E+00
DAV:  17    -0.375670752847E+03   -0.10008E-01   -0.50072E-02  7448   0.105E+00    0.190E+00
DAV:  18    -0.375678277313E+03   -0.75245E-02   -0.75499E-03  8456   0.495E-01    0.160E+00
DAV:  19    -0.375677968257E+03    0.30906E-03   -0.53189E-03  8464   0.362E-01    0.129E+00
DAV:  20    -0.375673543030E+03    0.44252E-02   -0.10183E-02  8720   0.870E-01    0.829E-01
DAV:  21    -0.375671232887E+03    0.23101E-02   -0.99165E-03  8352   0.814E-01    0.683E-01
DAV:  22    -0.375671184592E+03    0.48295E-04   -0.25349E-03  8104   0.241E-01    0.664E-01
DAV:  23    -0.375671044779E+03    0.13981E-03   -0.64283E-04  8824   0.234E-01    0.536E-01
DAV:  24    -0.375671642206E+03   -0.59743E-03   -0.20277E-03  8712   0.343E-01    0.274E-01
DAV:  25    -0.375672197016E+03   -0.55481E-03   -0.92721E-04  7920   0.137E-01    0.309E-01
DAV:  26    -0.375672402128E+03   -0.20511E-03   -0.96718E-05  6456   0.520E-02    0.262E-01
DAV:  27    -0.375672898650E+03   -0.49652E-03   -0.20448E-04  8080   0.118E-01    0.208E-01
DAV:  28    -0.375674488555E+03   -0.15899E-02   -0.22980E-03  9160   0.417E-01    0.120E-01
DAV:  29    -0.375675528604E+03   -0.10400E-02   -0.12040E-03  8200   0.170E-01    0.124E-01
DAV:  30    -0.375675969993E+03   -0.44139E-03   -0.18940E-04  7936   0.885E-02    0.129E-01
DAV:  31    -0.375676753025E+03   -0.78303E-03   -0.32327E-04  7888   0.108E-01    0.153E-01
DAV:  32    -0.375679073350E+03   -0.23203E-02   -0.41251E-03  8984   0.398E-01    0.280E-01
DAV:  33    -0.375680445250E+03   -0.13719E-02   -0.19775E-03  8656   0.203E-01    0.229E-01
DAV:  34    -0.375682031680E+03   -0.15864E-02   -0.21260E-03  9048   0.308E-01    0.269E-01
DAV:  35    -0.375683386489E+03   -0.13548E-02   -0.24945E-03  8328   0.262E-01    0.192E-01
DAV:  36    -0.375684906489E+03   -0.15200E-02   -0.46835E-03  8752   0.404E-01    0.170E-01
DAV:  37    -0.375685440121E+03   -0.53363E-03   -0.90164E-04  7296   0.136E-01    0.150E-01
DAV:  38    -0.375685626671E+03   -0.18655E-03   -0.10511E-04  7456   0.522E-02    0.148E-01
DAV:  39    -0.375685746328E+03   -0.11966E-03   -0.34953E-05  5472   0.319E-02    0.141E-01
DAV:  40    -0.375686092968E+03   -0.34664E-03   -0.17978E-04  6392   0.889E-02    0.137E-01
DAV:  41    -0.375686486612E+03   -0.39364E-03   -0.30144E-04  8152   0.920E-02    0.110E-01
DAV:  42    -0.375687229169E+03   -0.74256E-03   -0.12773E-03  8936   0.213E-01    0.967E-02
DAV:  43    -0.375688242870E+03   -0.10137E-02   -0.63497E-03  9168   0.488E-01    0.116E-01
DAV:  44    -0.375689308333E+03   -0.10655E-02   -0.46129E-03  9056   0.385E-01    0.126E-01
DAV:  45    -0.375689712528E+03   -0.40420E-03   -0.49568E-04  6584   0.105E-01    0.985E-02
DAV:  46    -0.375689749792E+03   -0.37263E-04   -0.38488E-05  5112   0.320E-02    0.106E-01
DAV:  47    -0.375689761701E+03   -0.11909E-04   -0.10917E-05  4160   0.217E-02    0.107E-01
DAV:  48    -0.375689825369E+03   -0.63668E-04   -0.21231E-05  5256   0.467E-02    0.146E-01
DAV:  49    -0.375689964916E+03   -0.13955E-03   -0.20480E-04  7696   0.108E-01    0.186E-01
DAV:  50    -0.375689905380E+03    0.59536E-04   -0.31762E-04  8536   0.159E-01    0.240E-01
DAV:  51    -0.375690282079E+03   -0.37670E-03   -0.58601E-04  8456   0.157E-01    0.315E-01
DAV:  52    -0.375690415456E+03   -0.13338E-03   -0.16572E-04  6472   0.671E-02    0.274E-01
DAV:  53    -0.375690487458E+03   -0.72001E-04   -0.45932E-05  6232   0.422E-02    0.265E-01
DAV:  54    -0.375690563812E+03   -0.76355E-04   -0.34434E-05  5472   0.342E-02    0.265E-01
DAV:  55    -0.375690555001E+03    0.88109E-05   -0.88715E-06  3576   0.179E-02    0.264E-01
DAV:  56    -0.375690506436E+03    0.48565E-04   -0.11994E-05  4176   0.237E-02    0.256E-01
DAV:  57    -0.375690430017E+03    0.76419E-04   -0.39193E-05  5712   0.393E-02    0.290E-01
DAV:  58    -0.375690446871E+03   -0.16854E-04   -0.95526E-06  3992   0.191E-02    0.291E-01
DAV:  59    -0.375690447931E+03   -0.10602E-05   -0.18444E-06  2832   0.710E-03
   1 F= -.37569045E+03 E0= -.37569045E+03  d E =-.205274E-30  mag=     6.0003
  in kB      19.98821    19.98821    20.28861    -0.05202     0.00000     0.00000
  external pressure =       20.09 kB  Pullay stress =        0.00 kB

Cu2SiS3 at 2.5 GPa, as DFT relaxed it:
Cc; a 6.223, b 10.971, c 6.209, α 90.0, β 108.3, γ 90.0
Si 4a 0.976 0.915 0.980
Cu 4a 0.498 0.744 0.002
Cu 4a 0.497 0.913 0.501
S 4a 0.116 0.760 0.882
S 4a 0.112 0.924 0.356
S 4a 0.624 0.916 0.883
Cu has 4 S at 2.24–2.28 Å; Si has 4 S at 2.08–2.22 Å.

VASP's OSZICAR for Cu2SiS3 at 2.5 GPa, and the stress from its OUTCAR, to which the script adds a correction for the finite basis (the Pulay stress):
       N       E                     dE             d eps       ncg     rms          rms(c)
DAV:   1    -0.113937558553E+03   -0.11394E+03   -0.66357E+00  8283   0.252E+01    0.991E+00
DAV:   2    -0.113568623888E+03    0.36893E+00   -0.88063E+00  6620   0.476E+01    0.722E+00
DAV:   3    -0.113221065583E+03    0.34756E+00   -0.19773E+00  6836   0.196E+01    0.159E+00
DAV:   4    -0.113232192711E+03   -0.11127E-01   -0.99889E-02  7136   0.188E+00    0.639E-01
DAV:   5    -0.113233090486E+03   -0.89777E-03   -0.11108E-02  8603   0.185E+00    0.238E-01
DAV:   6    -0.113232749260E+03    0.34123E-03   -0.23912E-03  6750   0.128E+00    0.973E-02
DAV:   7    -0.113232804669E+03   -0.55409E-04   -0.93655E-04  8459   0.202E-01    0.479E-02
DAV:   8    -0.113232801933E+03    0.27355E-05   -0.14147E-04  7835   0.199E-01    0.237E-02
DAV:   9    -0.113232801954E+03   -0.20495E-07   -0.30071E-05  5908   0.118E-01
   1 F= -.11323280E+03 E0= -.11323280E+03  d E =-.891134E-18
  in kB      22.14640    21.12863    20.86476     0.00000    -0.00000    -0.00139
  external pressure =       21.38 kB  Pullay stress =        0.00 kB

SiS2 at 2.5 GPa, as DFT relaxed it:
I-42d; a 5.232, b 5.232, c 8.850, α 90.0, β 90.0, γ 90.0
Si 4b 0.000 0.500 0.750
S 8d 0.760 0.250 0.625
Si has 4 S at 2.12 Å.

VASP's OSZICAR for SiS2 at 2.5 GPa, and the stress from its OUTCAR, to which the script adds a correction for the finite basis (the Pulay stress):
       N       E                     dE             d eps       ncg     rms          rms(c)
DAV:   1    -0.531427143462E+02   -0.53143E+02   -0.10599E+00  1264   0.567E+00    0.287E+00
DAV:   2    -0.531241634235E+02    0.18551E-01   -0.40868E-02  1696   0.113E+00    0.210E+00
DAV:   3    -0.531236391253E+02    0.52430E-03   -0.22117E-02  1552   0.646E-01    0.300E-01
DAV:   4    -0.531229713587E+02    0.66777E-03   -0.33381E-03  1616   0.307E-01    0.199E-01
DAV:   5    -0.531229371027E+02    0.34256E-04   -0.23366E-04  1648   0.758E-02    0.554E-02
DAV:   6    -0.531229477076E+02   -0.10605E-04   -0.11970E-05  1632   0.173E-02    0.197E-02
DAV:   7    -0.531229483348E+02   -0.62724E-06   -0.18858E-06  1296   0.824E-03
   1 F= -.53122948E+02 E0= -.53122948E+02  d E =-.228040E-21
  in kB      24.60614    24.60614    24.51490     0.00000    -0.00000     0.00000
  external pressure =       24.58 kB  Pullay stress =        0.00 kB

Further known sources of error: the choice of spin order or orbital filling.
